# Self-consistent phonons for Lu2Au: Lu6GeAu

Its self-consistent runs, the preliminary ones and those for corrections included. Energies and band edges depend on the cutoff and k-points, and different programs and functionals share no zero
| Program | Functional | Cutoff (eV) | Cell | Å³/atom | k-points | Energy (eV) | Pressure (GPa) | Largest force (eV/Å) |
| --- | --- | --- | --- | --- | --- | --- | --- | --- |
| Our DFT code | r2scan+rvv10 | 500 | Lu8Au4 | 23.881 | 12 | −170577.66777 | −0.321 | 0.0397 |
| Our DFT code | r2scan+rvv10 | 500 | Lu8Au4 | 23.808 | 36 | −170577.61750 | −0.003 | 0.0030 |
| Our DFT code | r2scan+rvv10 | 500 | Lu8Au4 | 23.808 | 60 | −170577.62323 | −0.023 | 0.0061 |
| Our DFT code | r2scan+rvv10 | 500 | Lu8Au4 | 23.808 | 48 | −170577.61012 | −0.049 | 0.0378 |
| Our DFT code | r2scan+rvv10 | 500 | Lu32Au16 | 24.479 | 12 | −682303.46743 | −0.350 | 2.4749 |
| Our DFT code | r2scan+rvv10 | 500 | Lu32Au16 | 24.479 | 12 | −682305.17643 | −0.989 | 2.0568 |
| Our DFT code | r2scan+rvv10 | 500 | Lu32Au16 | 24.479 | 12 | −682304.58071 | −0.443 | 2.2663 |
| Our DFT code | r2scan+rvv10 | 500 | Lu32Au16 | 24.479 | 12 | −682304.81273 | −0.881 | 4.1939 |
| Our DFT code | r2scan+rvv10 | 500 | Lu32Au16 | 24.479 | 12 | −682304.05435 | −0.590 | 2.5880 |
| Our DFT code | r2scan+rvv10 | 500 | Lu32Au16 | 24.479 | 12 | −682305.10215 | −0.842 | 1.9778 |
| Our DFT code | r2scan+rvv10 | 500 | Lu32Au16 | 24.479 | 12 | −682303.49588 | −0.232 | 3.3152 |
| Our DFT code | r2scan+rvv10 | 500 | Lu32Au16 | 24.479 | 12 | −682305.06372 | −0.764 | 2.1965 |
| Our DFT code | r2scan+rvv10 | 500 | Lu32Au16 | 24.479 | 12 | −682305.03495 | −0.694 | 2.6439 |
| Our DFT code | r2scan+rvv10 | 500 | Lu32Au16 | 24.479 | 12 | −682305.88663 | −0.610 | 2.0722 |
| Our DFT code | r2scan+rvv10 | 500 | Lu32Au16 | 24.479 | 12 | −682305.02899 | −0.909 | 2.9792 |
| Our DFT code | r2scan+rvv10 | 500 | Lu32Au16 | 24.479 | 12 | −682302.74310 | −0.878 | 4.8012 |
